# Phonons of Hf2Ga in DFT: Hf8GaMo4

Calculated with VASP (r²SCAN+rVV10) and phonopy.

## The displacements

| Run | Atom | Displacement (Å) | Energy above the undisplaced cell (meV) | Restoring force over displacement (eV/Å²) | Electronic steps |
| --- | --- | --- | --- | --- | --- |
| 1 | Ga 1 | 0.0123 −0.0123 −0.0098 | 1.89 | 9.194 | 99 |
| 2 | Hf 17 | 0.0157 0.0000 −0.0124 | 1.75 | 8.773 | 58 |
| 3 | Hf 17 | −0.0157 0.0000 0.0124 | 1.59 | 8.207 | 35 |
| 4 | Ga 1 | −0.0123 0.0123 0.0098 | 1.76 | 8.961 | 36 |

## The run that the report quotes

```
DAV:  52    -0.171912724028E+04   -0.23503E-04   -0.52956E-04 18216   0.103E-01    0.659E-01
DAV:  53    -0.171912726173E+04   -0.21454E-04   -0.80709E-05 17328   0.756E-02    0.585E-01
DAV:  54    -0.171912727866E+04   -0.16928E-04   -0.50116E-05 19024   0.433E-02    0.576E-01
DAV:  55    -0.171912726912E+04    0.95406E-05   -0.28060E-05 15576   0.391E-02    0.629E-01
DAV:  56    -0.171912725879E+04    0.10323E-04   -0.18234E-05 11376   0.219E-02    0.538E-01
DAV:  57    -0.171912725649E+04    0.23038E-05   -0.29666E-05 15760   0.505E-02    0.344E-01
DAV:  58    -0.171912725738E+04   -0.89190E-06   -0.10817E-05 14096   0.209E-02
   1 F= -.17191273E+04 E0= -.17190253E+04  d E =-.203939E+00
```

```
  FREE ENERGIE OF THE ION-ELECTRON SYSTEM (eV)
  ---------------------------------------------------
  free  energy   TOTEN  =     -1719.12725738 eV

  energy  without entropy=    -1718.92331871  energy(sigma->0) =    -1719.02528805
 POSITION                                       TOTAL-FORCE (eV/Angst)
 -----------------------------------------------------------------------------------
      0.00000      0.00000     -3.94777         0.000050      0.003380      0.005264
      0.00000      0.00000     -9.21145         0.001311      0.005418     -0.004336
      3.31951     -3.31951     -6.57961         0.003224      0.003356      0.001002
      3.31951     -3.31951    -11.84330         0.016840      0.013458      0.010141
     -3.31951     -3.31951     -1.31592         0.003631      0.004808     -0.001207
     -3.31951     -3.31951     -6.57961         0.000147      0.001524      0.000363
      0.00000     -6.63901     -3.94777        -0.001602      0.003261     -0.004224
      0.00000     -6.63901     -9.21145        -0.000624      0.004554      0.001224
      0.00000      0.00000     -1.31592        -0.002195     -0.004936     -0.003358
      0.00000      0.00000     -6.57961         0.001776     -0.002961      0.002863
      3.31951     -3.31951     -3.94777         0.039402      0.017883     -0.028574
      3.31951     -3.31951     -9.21145         0.001527     -0.002529      0.000973
     -3.31951     -3.31951      1.31592        -0.001400     -0.004841     -0.000675
     -3.31951     -3.31951     -3.94777         0.002686     -0.002972      0.001413
      0.00000     -6.63901     -1.31592         0.009242      0.018024     -0.017293
      0.00000     -6.63901     -6.57961         0.000177     -0.006013      0.001352
      1.03963     -4.34346     -2.64427        -0.140984     -0.022155      0.097270
      1.02396     -4.34346     -7.89553         0.006266     -0.007886      0.002049
      4.34346     -7.66297     -5.26369         0.008940     -0.007923      0.003163
      4.34346     -7.66297    -10.52738         0.008369     -0.006633      0.010052
     -2.29555     -7.66297     -0.00000         0.012189     -0.002520      0.004903
     -2.29555     -7.66297     -5.26369         0.009658     -0.004611      0.008128
      1.02396    -10.98248     -2.63185         0.006950     -0.005723      0.007989
      1.02396    -10.98248     -7.89553         0.001808     -0.003379      0.007962
     -1.02396     -4.34346      0.00000         0.003857     -0.006703     -0.015216
     -1.02396     -4.34346     -5.26369        -0.000770     -0.006120     -0.006751
      2.29555     -7.66297     -2.63184        -0.007938     -0.004467     -0.012847
      2.29555     -7.66297     -7.89553        -0.006015     -0.005558     -0.006041
     -4.34346     -7.66297      2.63185        -0.007640     -0.004047     -0.010820
     -4.34346     -7.66297     -2.63184        -0.005573     -0.006638     -0.007896
     -1.02396    -10.98248      0.00000        -0.003565     -0.000626     -0.010453
     -1.02396    -10.98248     -5.26369        -0.001802     -0.001825     -0.008099
      1.02396     -2.29555     -5.26369         0.003888      0.008302      0.006292
      1.02396     -2.29555    -10.52738         0.005114      0.004019      0.006126
      4.34346     -5.61505     -7.89553         0.007498      0.006236      0.011212
      4.34346     -5.61505    -13.15922         0.006471      0.005611      0.005022
     -2.29555     -5.61505     -2.63185         0.007301      0.004714      0.005510
     -2.29555     -5.61505     -7.89553         0.005717      0.004394      0.010589
      1.02396     -8.93456     -5.26369         0.007160      0.002265      0.006607
      1.02396     -8.93456    -10.52738         0.008886     -0.000078      0.009944
     -1.02396     -2.29555     -2.63184         0.018135     -0.014700     -0.012754
     -1.02396     -2.29555     -7.89553        -0.008852      0.004837     -0.008108
      2.29555     -5.61505     -5.26369         0.006393     -0.009245     -0.023545
      2.29555     -5.61505    -10.52737        -0.006045      0.004064     -0.006450
     -4.34346     -5.61505      0.00000        -0.006284      0.007927     -0.007471
     -4.34346     -5.61505     -5.26369        -0.007177      0.005622     -0.008644
     -1.02396     -8.93456     -2.63184        -0.004532      0.004887     -0.011989
     -1.02396     -8.93456     -7.89553        -0.001615      0.006544     -0.010661
 -----------------------------------------------------------------------------------
    total drift:                                0.004601      0.002392      0.001540
```

## Frequencies at the wave vectors that the supercell holds, in THz

(0.000, 0.000, 0.500): 1.91 1.92 2.26 2.74 2.76 3.21 3.22 3.32 3.43 3.66 3.73 4.03 4.82 5.50 5.71 5.76 6.51 7.18

(0.500, 0.000, 0.500): 2.10 2.10 2.59 2.59 2.99 2.99 3.37 3.37 3.53 3.53 4.04 4.04 5.78 5.78 5.96 5.96 6.27 6.27

(0.000, 0.500, 0.500): 2.46 2.46 3.02 3.06 3.06 3.26 3.32 3.95 3.99 3.99 4.30 4.31 4.66 5.51 5.51 5.92 5.92 6.97

Further known sources of error: the electrons' incomplete convergence.
